# Powder patterns and thermal motion: Li20Zr2Ti, polymorph S5

DFT here is VASP in r²SCAN+rVV10.

Li20Zr2Ti is treated as an alloy, with no charges.

Conventional cell of polymorph S5 at 300 K, from DFT's static cell and the learned potential's expansion by zero-point and thermal motion together
| Space group | a (Å) | b | c | α (°) | β | γ |
| --- | --- | --- | --- | --- | --- | --- |
| P1 | 3.081 | 5.028 | 63.246 | 90.1 | 91.3 | 90.0 |

Its highest X-ray peaks from 2θ = 3.1° to 70°, simulated for a wavelength of 1.5406 Å and lines 0.12° wide, each given by the reflection that adds the most at its top, and how far the learned potential's own cell would shift that
| h k l | d (Å) | 2θ (°) | Peak's height (highest = 100) | Shift in 2θ (°) |
| --- | --- | --- | --- | --- |
| 0 0 3 | 21.076 | 4.19 | 100 | 0.11 |
| 0 0 4 | 15.807 | 5.59 | 36 | 0.14 |
| 0 0 5 | 12.646 | 6.98 | 12 | 0.18 |
| 0 2 0 | 2.514 | 35.69 | 6 | 0.16 |
| 0 1 23 | 2.410 | 37.27 | 5 | 0.76 |
| 1 1 11 | 2.370 | 37.94 | 7 | 0.07 |

Mean square displacements in S5 at 300 K, in the learned potential (Å²)
| Li | Ti | Zr |
| --- | --- | --- |
| 0.0374 | 0.0110 | 0.0109 |

Limits and warnings
Texture, absorption, anomalous scattering and diffuse scattering are left out.
For Li in S5 44% of the rms force isn't harmonic at 600 K, so that element's motion is rough from there.
